# Self-consistent phonons for F1-1: MgGa2Ge20

Its self-consistent runs, the preliminary ones and those for corrections included. Energies and band edges depend on the cutoff and k-points, and different programs and functionals share no zero. A gap that is reported also takes in k-points off these meshes
| Program | Functional | Cutoff (eV) | Cell | Å³/atom | k-points | Energy (eV) | Band edges on its mesh (eV) | Pressure (GPa) | Largest force (eV/Å) |
| --- | --- | --- | --- | --- | --- | --- | --- | --- | --- |
| Our DFT code | r2scan+rvv10 | 500 | Mg1Ga2Ge20 | 22.527 | 8 | −95538.09784 |  | −1.153 | 0.0804 |
| Our DFT code | r2scan+rvv10 | 500 | Mg1Ga2Ge20 | 22.161 | 14 | −95538.21814 |  | 0.000 | 0.0037 |
| Our DFT code | r2scan+rvv10 | 500 | Mg1Ga2Ge20 | 22.161 | 24 | −95538.23063 |  | 0.015 | 0.0088 |
| Our DFT code | r2scan+rvv10 | 500 | Mg1Ga2Ge20 | 22.161 | 50 | −95538.23410 |  | 0.025 | 0.0183 |
| Our DFT code | r2scan+rvv10 | 500 | Mg4Ga8Ge80 | 22.621 | 13 | −382139.58744 | 8.1850 8.2536 | −0.701 | 3.5066 |
| Our DFT code | r2scan+rvv10 | 500 | Mg4Ga8Ge80 | 22.621 | 13 | −382140.43752 | 8.2466 8.3099 | −0.547 | 3.8441 |
| Our DFT code | r2scan+rvv10 | 500 | Mg4Ga8Ge80 | 22.621 | 13 | −382138.90461 | 8.1856 8.2268 | −0.713 | 4.6842 |
| Our DFT code | r2scan+rvv10 | 500 | Mg4Ga8Ge80 | 22.621 | 13 | −382140.26764 | 8.2096 8.2660 | −0.519 | 3.2784 |
| Our DFT code | r2scan+rvv10 | 500 | Mg4Ga8Ge80 | 22.621 | 13 | −382141.46588 | 8.1699 8.2707 | −0.842 | 2.8366 |
| Our DFT code | r2scan+rvv10 | 500 | Mg4Ga8Ge80 | 22.621 | 13 | −382140.71991 | 8.2764 8.3014 | −0.641 | 3.0929 |
| Our DFT code | r2scan+rvv10 | 500 | Mg4Ga8Ge80 | 22.621 | 13 | −382138.60815 | 8.1982 8.2112 | −0.388 | 3.2214 |
| Our DFT code | r2scan+rvv10 | 500 | Mg4Ga8Ge80 | 22.621 | 13 | −382140.34371 | 8.2369 8.2732 | −0.769 | 4.4491 |
| Our DFT code | r2scan+rvv10 | 500 | Mg4Ga8Ge80 | 22.621 | 13 | −382138.57429 |  | −0.531 | 5.0362 |
| Our DFT code | r2scan+rvv10 | 500 | Mg4Ga8Ge80 | 22.621 | 13 | −382138.65179 | 8.2398 8.2682 | −0.689 | 3.6076 |
| Our DFT code | r2scan+rvv10 | 500 | Mg4Ga8Ge80 | 22.621 | 13 | −382137.98929 | 8.1948 8.2610 | −0.519 | 3.1921 |
| Our DFT code | r2scan+rvv10 | 500 | Mg4Ga8Ge80 | 22.621 | 13 | −382139.47294 | 8.2125 8.2336 | −0.767 | 3.4958 |
| Our DFT code | r2scan+rvv10 | 500 | Mg4Ga8Ge80 | 22.621 | 13 | −382139.33259 | 8.2858 8.3266 | −0.267 | 4.5818 |
| Our DFT code | r2scan+rvv10 | 500 | Mg4Ga8Ge80 | 22.621 | 13 | −382140.47373 | 8.2378 8.3013 | −0.571 | 3.8646 |

Further known sources of error: the cell's limited size.
